# Phonons of EuMg2 in DFT: Eu3LuMg

Calculated with VASP (r²SCAN+rVV10) and phonopy.

## The displacements

| Run | Atom | Displacement (Å) | Energy above the undisplaced cell (meV) | Restoring force over displacement (eV/Å²) | Electronic steps |
| --- | --- | --- | --- | --- | --- |
| 1 | Mg 1 | −0.0125 −0.0072 −0.0138 | 0.59 | 3.058 | 5 |
| 2 | Mg 7 | −0.0125 −0.0072 −0.0138 | 0.37 | 2.622 | 5 |
| 3 | Eu 25 | −0.0125 −0.0072 −0.0138 | 0.46 | 2.420 | 5 |
| 4 | Mg 7 | 0.0125 0.0072 0.0138 | 0.66 | 2.612 | 5 |
| 5 | Eu 25 | 0.0125 0.0072 0.0138 | 0.50 | 2.430 | 5 |
| 6 | Mg 1 | 0.0125 0.0072 0.0138 | 0.60 | 3.058 | 5 |

## The run that the report quotes

```
       N       E                     dE             d eps       ncg     rms          rms(c)
DAV:   1    -0.568604616593E+03   -0.56860E+03   -0.57070E-05 11744   0.143E-02    0.911E-02
DAV:   2    -0.568604616369E+03    0.22416E-06   -0.90381E-06  9332   0.119E-02    0.850E-02
DAV:   3    -0.568604615874E+03    0.49535E-06   -0.26217E-06  8168   0.163E-02    0.367E-02
DAV:   4    -0.568604615014E+03    0.85914E-06   -0.21837E-06  7560   0.136E-02    0.294E-02
DAV:   5    -0.568604614497E+03    0.51701E-06   -0.10807E-06  6368   0.532E-03
   1 F= -.56860461E+03 E0= -.56852862E+03  d E =-.151999E+00  mag=    90.3983
```

```
  FREE ENERGIE OF THE ION-ELECTRON SYSTEM (eV)
  ---------------------------------------------------
  free  energy   TOTEN  =      -568.60461450 eV

  energy  without entropy=     -568.45261553  energy(sigma->0) =     -568.52861501
 POSITION                                       TOTAL-FORCE (eV/Angst)
 -----------------------------------------------------------------------------------
     -0.01251     -0.00722     -5.16004         0.031231      0.018031      0.050787
    -12.41673     -0.00000     -5.14622        -0.000076     -0.000045      0.000011
     -6.20837      0.00000     -5.14622        -0.000077     -0.000044      0.000011
      0.00000      0.00000      0.00000        -0.000379     -0.000219     -0.000600
    -12.41673     -0.00000      0.00000        -0.000058     -0.000030     -0.000295
     -6.20837      0.00000      0.00000        -0.000055     -0.000035     -0.000295
     -9.31255     -3.57032     -7.71932        -0.000105     -0.016169     -0.005443
    -12.41673      1.80629     -7.71932        -0.000224     -0.019394     -0.000330
     -6.20836      1.80629     -7.71932         0.000172     -0.019405      0.000072
     -7.77266     -0.90314     -7.71932         0.016591      0.009521      0.000082
     -1.56429     -0.90314     -7.71932         0.008736      0.005044     -0.012145
    -13.98102     -0.90314     -7.71932         0.016540      0.009608      0.000082
    -10.85244     -0.90315     -7.71932        -0.016719      0.009852      0.000072
     -4.64407     -0.90315     -7.71932        -0.016908      0.009503     -0.000330
     -7.74825      4.47346     -7.71932        -0.014055      0.007993     -0.005443
     -6.20837     -1.80629     -2.57311        -0.000208      0.019193     -0.000334
     -9.31255      3.57032     -2.57311        -0.000141      0.022375     -0.005409
    -12.41674     -1.80629     -2.57311         0.000188      0.019193      0.000065
     -7.74826     -4.47346     -2.57311        -0.024150     -0.013943     -0.011187
    -10.85244      0.90314     -2.57311        -0.016843     -0.009765      0.000080
     -4.64408      0.90314     -2.57311        -0.016878     -0.009704      0.000080
    -13.98103      0.90315     -2.57311         0.016517     -0.009776     -0.000334
     -7.77266      0.90315     -2.57311         0.016716     -0.009434      0.000065
     -1.56429      0.90315     -2.57311         0.019307     -0.011309     -0.005409
     -6.20837     -3.58440     -5.77286        -0.004134     -0.002387     -0.003651
     -9.31255      1.79220     -5.77286        -0.000880     -0.004695     -0.004661
     -3.10418      1.79220     -5.77286        -0.004506      0.001585     -0.004661
     -9.31255     -1.79220     -4.51957        -0.000796     -0.004325      0.002459
     -3.10418     -1.79220     -4.51957        -0.005062     -0.002922      0.003669
     -6.20837      3.58440     -4.51957        -0.004143      0.001473      0.002459
     -9.31255     -1.79220     -0.62664         0.000452      0.000321     -0.003687
     -3.10418     -1.79220     -0.62664        -0.000890     -0.000514     -0.002969
     -6.20837      3.58440     -0.62664         0.000504      0.000231     -0.003687
     -6.20837     -3.58440     -9.66579        -0.000107     -0.000062      0.004066
     -9.31255      1.79220     -9.66579         0.000185      0.000187      0.003405
     -3.10418      1.79220     -9.66579         0.000255      0.000066      0.003405
 -----------------------------------------------------------------------------------
    total drift:                               -0.000086     -0.000049      0.000045
```

## Frequencies at the wave vectors that the supercell holds, in THz

(0.333, 0.333, 0.000): 1.56 1.56 1.56 1.59 1.73 1.73 1.89 1.89 2.05 2.05 2.10 2.22 3.38 4.25 4.25 4.31 4.31 4.36 4.51 4.58 4.58 4.96 4.96 5.11 5.24 5.24 5.36 5.36 5.45 5.77 5.77 6.70 6.93 6.93 7.12 7.34
